# A search under pressure: Li20Zr2Ti

DFT here is VASP in r²SCAN+rVV10.

P1 at 20 GPa, as DFT relaxed it:
Cmcm; a 64.826, b 4.234, c 4.156, α 90.0, β 90.0, γ 90.0
Li 8g 0.801 0.327 0.250
Li 8g 0.841 0.320 0.250
Li 8g 0.881 0.303 0.250
Li 8g 0.922 0.279 0.250
Li 8g 0.740 0.829 0.250
Li 8g 0.780 0.828 0.250
Li 8g 0.820 0.825 0.250
Li 8g 0.860 0.812 0.250
Li 8g 0.901 0.793 0.250
Li 8g 0.941 0.766 0.250
Zr 8g 0.970 0.253 0.250
Ti 4c 0.000 0.248 0.750
Li has 9 or 12 neighbours at 2.38–3.12 Å; Zr has 12 neighbours at 2.82–2.98 Å; Ti has 12 neighbours at 2.83–2.98 Å.

VASP's OSZICAR for P1 at 20 GPa, and the stress from its OUTCAR, to which the script adds a correction for the finite basis (the Pulay stress):
       N       E                     dE             d eps       ncg     rms          rms(c)
DAV:   1    -0.334336200983E+03   -0.33434E+03   -0.57892E+01 11000   0.338E+01    0.336E+01
DAV:   2    -0.480576051122E+03   -0.14624E+03   -0.23862E+02 11176   0.284E+01    0.119E+02
DAV:   3    -0.273002996097E+03    0.20757E+03   -0.16691E+02 12496   0.966E+01    0.193E+01
DAV:   4    -0.276923520380E+03   -0.39205E+01   -0.22836E+01 12328   0.228E+01    0.162E+01
DAV:   5    -0.272043078076E+03    0.48804E+01   -0.23685E+01 12728   0.197E+01    0.818E+00
DAV:   6    -0.272220047101E+03   -0.17697E+00   -0.12331E+00 12392   0.354E+00    0.674E+00
DAV:   7    -0.272157717319E+03    0.62330E-01   -0.17313E-01 12680   0.167E+00    0.614E+00
DAV:   8    -0.271938968281E+03    0.21875E+00   -0.98227E-02 12352   0.255E+00    0.393E+00
DAV:   9    -0.271835872922E+03    0.10310E+00   -0.42324E-01 11968   0.389E+00    0.107E+00
DAV:  10    -0.271824164104E+03    0.11709E-01   -0.42553E-02 11664   0.111E+00    0.329E-01
DAV:  11    -0.271820764709E+03    0.33994E-02   -0.94591E-03 12400   0.468E-01    0.287E-01
DAV:  12    -0.271819932038E+03    0.83267E-03   -0.10607E-03 12560   0.176E-01    0.219E-01
DAV:  13    -0.271818991816E+03    0.94022E-03   -0.81412E-04 12448   0.209E-01    0.110E-01
DAV:  14    -0.271819085938E+03   -0.94122E-04   -0.10100E-04 10000   0.556E-02    0.735E-02
DAV:  15    -0.271819209444E+03   -0.12351E-03   -0.50087E-05  8736   0.536E-02    0.223E-02
DAV:  16    -0.271819246594E+03   -0.37150E-04   -0.79488E-06  5528   0.284E-02    0.127E-02
DAV:  17    -0.271819256268E+03   -0.96736E-05   -0.43624E-06  5320   0.197E-02
   1 F= -.27181926E+03 E0= -.27176943E+03  d E =-.996435E-01
  in kB     199.36670   195.42491   204.09634     0.00000     0.00000     0.00000
  external pressure =      199.63 kB  Pullay stress =        0.00 kB

S1 at 20 GPa, as DFT relaxed it:
I4/mmm; a 2.910, b 2.910, c 67.749, α 90.0, β 90.0, γ 90.0
Li 4e 0.000 0.000 0.558
Li 4e 0.500 0.500 0.740
Li 4e 0.500 0.500 0.699
Li 4e 0.500 0.500 0.577
Li 4e 0.000 0.000 0.720
Li 4e 0.500 0.500 0.821
Li 4e 0.000 0.000 0.639
Li 4e 0.000 0.000 0.882
Li 4e 0.500 0.500 0.659
Li 4e 0.000 0.000 0.598
Zr 4e 0.500 0.500 0.529
Ti 2b 0.500 0.500 0.000
Li has 9 to 14 neighbours at 2.41–3.23 Å; Zr has 12 neighbours at 2.85–2.91 Å; Ti has 12 neighbours at 2.85–2.91 Å.

VASP's OSZICAR for S1 at 20 GPa, and the stress from its OUTCAR, to which the script adds a correction for the finite basis (the Pulay stress):
       N       E                     dE             d eps       ncg     rms          rms(c)
DAV:   1    -0.895270111840E+03   -0.89527E+03   -0.31923E+03  9376   0.204E+02    0.110E+02
DAV:   2    -0.323742621897E+03    0.57153E+03   -0.52181E+03  9592   0.976E+01    0.108E+02
DAV:   3    -0.205374946380E+03    0.11837E+03   -0.16194E+03  9280   0.235E+02    0.307E+01
DAV:   4    -0.162986878547E+03    0.42388E+02   -0.10682E+02  8952   0.310E+01    0.364E+01
DAV:   5    -0.168392588573E+03   -0.54057E+01   -0.25266E+02  8680   0.430E+01    0.222E+01
DAV:   6    -0.181797817276E+03   -0.13405E+02   -0.12003E+02  8832   0.243E+01    0.497E+01
DAV:   7    -0.146500129956E+03    0.35298E+02   -0.56964E+01  8904   0.490E+01    0.165E+01
DAV:   8    -0.141604214816E+03    0.48959E+01   -0.25563E+01  8512   0.946E+00    0.163E+01
DAV:   9    -0.138764771181E+03    0.28394E+01   -0.36876E+00  8304   0.733E+00    0.161E+01
DAV:  10    -0.140469010883E+03   -0.17042E+01   -0.74482E+00  8640   0.134E+01    0.159E+01
DAV:  11    -0.137837424476E+03    0.26316E+01   -0.15751E+00  9112   0.758E+00    0.100E+01
DAV:  12    -0.136605239757E+03    0.12322E+01   -0.20035E+00  8512   0.114E+01    0.399E+00
DAV:  13    -0.136280823228E+03    0.32442E+00   -0.10244E+00  8064   0.305E+00    0.369E+00
DAV:  14    -0.136200862473E+03    0.79961E-01   -0.13006E-01  9176   0.308E+00    0.233E+00
DAV:  15    -0.136168232653E+03    0.32630E-01   -0.12269E-01  9216   0.248E+00    0.117E+00
DAV:  16    -0.136138824713E+03    0.29408E-01   -0.15142E-01  8448   0.261E+00    0.928E-01
DAV:  17    -0.136132082581E+03    0.67421E-02   -0.15131E-02  9220   0.699E-01    0.648E-01
DAV:  18    -0.136131177440E+03    0.90514E-03   -0.72680E-03  8776   0.571E-01    0.367E-01
DAV:  19    -0.136125016440E+03    0.61610E-02   -0.21737E-02  8360   0.453E-01    0.201E-01
DAV:  20    -0.136125254188E+03   -0.23775E-03   -0.76814E-04  7792   0.157E-01    0.154E-01
DAV:  21    -0.136124564629E+03    0.68956E-03   -0.30672E-03  7904   0.188E-01    0.780E-02
DAV:  22    -0.136124607677E+03   -0.43048E-04   -0.19821E-04  8472   0.854E-02    0.587E-02
DAV:  23    -0.136124649913E+03   -0.42236E-04   -0.10816E-04  6968   0.512E-02    0.312E-02
DAV:  24    -0.136124610475E+03    0.39438E-04   -0.11897E-04  6764   0.417E-02    0.229E-02
DAV:  25    -0.136124614472E+03   -0.39973E-05   -0.19099E-05  5328   0.380E-02
   1 F= -.13612461E+03 E0= -.13609739E+03  d E =-.544521E-01
  in kB     199.92210   199.92210   196.43482     0.00000    -0.00000     0.00000
  external pressure =      198.76 kB  Pullay stress =        0.00 kB

S2 at 20 GPa, as DFT relaxed it:
C2/m; a 9.944, b 2.837, c 40.551, α 90.0, β 90.2, γ 90.0
Li 4i 0.977 0.500 0.604
Li 4i 0.735 0.000 0.213
Li 4i 0.951 0.000 0.764
Li 4i 0.921 0.500 0.666
Li 4i 0.609 0.500 0.640
Li 4i 0.685 0.500 0.846
Li 4i 0.852 0.500 0.255
Li 4i 0.617 0.500 0.909
Li 4i 0.834 0.500 0.724
Li 4i 0.964 0.000 0.295
Li 4i 0.931 0.500 0.196
Li 4i 0.849 0.500 0.991
Li 4i 0.697 0.500 0.114
Li 4i 0.734 0.000 0.950
Li 4i 0.965 0.000 0.032
Li 4i 0.804 0.000 0.623
Li 4i 0.722 0.000 0.681
Li 4i 0.500 0.000 0.868
Li 4i 0.616 0.500 0.173
Li 4i 0.920 0.500 0.927
Zr 4i 0.932 0.000 0.546
Zr 4i 0.809 0.000 0.429
Ti 4i 0.643 0.000 0.511
Li has 9 to 12 neighbours at 2.36–3.15 Å; Zr has 12 neighbours at 2.76–3.21 Å; Ti has 12 neighbours at 2.71–3.21 Å.

VASP's OSZICAR for S2 at 20 GPa, and the stress from its OUTCAR, to which the script adds a correction for the finite basis (the Pulay stress):
       N       E                     dE             d eps       ncg     rms          rms(c)
DAV:   1    -0.520484957045E+03   -0.52048E+03   -0.46627E+02 21600   0.752E+01    0.555E+01
DAV:   2    -0.454627147920E+03    0.65858E+02   -0.13145E+03 21000   0.230E+01    0.114E+02
DAV:   3    -0.290787820556E+03    0.16384E+03   -0.69871E+02 20550   0.130E+02    0.270E+01
DAV:   4    -0.276593647556E+03    0.14194E+02   -0.10653E+02 19965   0.243E+01    0.103E+01
DAV:   5    -0.272663013907E+03    0.39306E+01   -0.53886E+01 19185   0.142E+01    0.128E+01
DAV:   6    -0.271979616302E+03    0.68340E+00   -0.47140E+00 20370   0.762E+00    0.824E+00
DAV:   7    -0.272198987815E+03   -0.21937E+00   -0.82995E-01 20580   0.291E+00    0.808E+00
DAV:   8    -0.271995670801E+03    0.20332E+00   -0.70121E-01 20970   0.469E+00    0.340E+00
DAV:   9    -0.271824899843E+03    0.17077E+00   -0.25813E+00 21525   0.321E+00    0.215E+00
DAV:  10    -0.271779121735E+03    0.45778E-01   -0.27150E-01 21075   0.208E+00    0.565E-01
DAV:  11    -0.271781745759E+03   -0.26240E-02   -0.24287E-02 18855   0.582E-01    0.828E-01
DAV:  12    -0.271779236877E+03    0.25089E-02   -0.22797E-02 20115   0.337E-01    0.433E-01
DAV:  13    -0.271779075002E+03    0.16187E-03   -0.15949E-02 19785   0.209E-01    0.531E-01
DAV:  14    -0.271777472924E+03    0.16021E-02   -0.69909E-03 20895   0.301E-01    0.152E-01
DAV:  15    -0.271777690598E+03   -0.21767E-03   -0.16035E-03 20430   0.198E-01    0.871E-02
DAV:  16    -0.271777621805E+03    0.68793E-04   -0.36425E-04 19455   0.111E-01    0.440E-02
DAV:  17    -0.271777687276E+03   -0.65471E-04   -0.43374E-05 11625   0.393E-02    0.239E-02
DAV:  18    -0.271777675036E+03    0.12241E-04   -0.12033E-04 15660   0.279E-02
   1 F= -.27177768E+03 E0= -.27172443E+03  d E =-.106490E+00
  in kB     196.13821   201.83815   199.25954     0.00000     0.00000     1.03740
  external pressure =      199.08 kB  Pullay stress =        0.00 kB

Ti at 20 GPa, as DFT relaxed it:
P6/mmm; a 4.354, b 4.354, c 2.706, α 90.0, β 90.0, γ 120.0
Ti 1a 0.000 0.000 0.000
Ti 2d 0.333 0.667 0.500
Ti has 11 or 14 neighbours at 2.51–2.85 Å.

VASP's OSZICAR for Ti at 20 GPa, and the stress from its OUTCAR, to which the script adds a correction for the finite basis (the Pulay stress):
       N       E                     dE             d eps       ncg     rms          rms(c)
DAV:   1    -0.511620970344E+02   -0.51162E+02   -0.26483E+01  9752   0.623E+01    0.226E+01
DAV:   2    -0.693109566197E+02   -0.18149E+02   -0.28525E+02  9392   0.188E+02    0.251E+01
DAV:   3    -0.478559677653E+02    0.21455E+02   -0.17480E+01  9752   0.674E+01    0.119E+01
DAV:   4    -0.453322854835E+02    0.25237E+01   -0.36461E+00  9616   0.183E+01    0.669E+00
DAV:   5    -0.448144959629E+02    0.51779E+00   -0.45552E-01  9528   0.932E+00    0.486E+00
DAV:   6    -0.443502576415E+02    0.46424E+00   -0.10756E+00  9576   0.114E+01    0.860E-01
DAV:   7    -0.443745828338E+02   -0.24325E-01   -0.74361E-02  8968   0.304E+00    0.638E-01
DAV:   8    -0.444133391930E+02   -0.38756E-01   -0.72973E-02  9384   0.414E+00    0.155E+00
DAV:   9    -0.443713022082E+02    0.42037E-01   -0.62668E-02  9864   0.363E+00    0.568E-01
DAV:  10    -0.443687539130E+02    0.25483E-02   -0.27493E-02  9744   0.220E+00    0.135E-01
DAV:  11    -0.443688612449E+02   -0.10733E-03   -0.26620E-03  9520   0.773E-01    0.192E-01
DAV:  12    -0.443687450368E+02    0.11621E-03   -0.16838E-03  9776   0.658E-01    0.833E-02
DAV:  13    -0.443686491619E+02    0.95875E-04   -0.76597E-04 10336   0.299E-01    0.103E-01
DAV:  14    -0.443686337369E+02    0.15425E-04   -0.16093E-04  9096   0.190E-01    0.577E-02
DAV:  15    -0.443686403716E+02   -0.66347E-05   -0.16661E-04  9416   0.798E-02    0.679E-02
DAV:  16    -0.443685958297E+02    0.44542E-04   -0.10560E-04  8680   0.177E-01    0.222E-02
DAV:  17    -0.443685935295E+02    0.23003E-05   -0.31064E-05  8688   0.581E-02    0.149E-02
DAV:  18    -0.443685890878E+02    0.44416E-05   -0.14513E-05  9392   0.614E-02    0.571E-03
DAV:  19    -0.443685899610E+02   -0.87319E-06   -0.61635E-07  4544   0.202E-02
   1 F= -.44368590E+02 E0= -.44363397E+02  d E =-.103860E-01
  in kB     173.37461   173.37461   181.54472     0.00000    -0.00000    -0.00000
  external pressure =      176.10 kB  Pullay stress =        0.00 kB

Zr at 20 GPa, as DFT relaxed it:
P6/mmm; a 4.766, b 4.766, c 3.001, α 90.0, β 90.0, γ 120.0
Zr 1b 0.000 0.000 0.500
Zr 2c 0.333 0.667 0.000
Zr has 11 or 14 neighbours at 2.75–3.13 Å.

VASP's OSZICAR for Zr at 20 GPa, and the stress from its OUTCAR, to which the script adds a correction for the finite basis (the Pulay stress):
       N       E                     dE             d eps       ncg     rms          rms(c)
DAV:   1    -0.725604045199E+02   -0.72560E+02   -0.29237E+00  4416   0.115E+01    0.161E+00
DAV:   2    -0.725155290009E+02    0.44876E-01   -0.25760E-01  6216   0.381E+00    0.870E-01
DAV:   3    -0.724996942246E+02    0.15835E-01   -0.59167E-02  5536   0.158E+00    0.482E-01
DAV:   4    -0.724965981200E+02    0.30961E-02   -0.26138E-02  4576   0.109E+00    0.767E-02
DAV:   5    -0.724966724271E+02   -0.74307E-04   -0.85880E-04  5272   0.220E-01    0.383E-02
DAV:   6    -0.724966217230E+02    0.50704E-04   -0.14095E-04  4720   0.899E-02    0.142E-02
DAV:   7    -0.724965781713E+02    0.43552E-04   -0.15993E-05  5208   0.282E-02    0.294E-03
DAV:   8    -0.724965825640E+02   -0.43927E-05   -0.18019E-06  4152   0.804E-03    0.117E-03
DAV:   9    -0.724965831133E+02   -0.54933E-06   -0.11092E-07  3360   0.277E-03
   1 F= -.72496583E+02 E0= -.72491167E+02  d E =-.108327E-01
  in kB     190.52652   190.52652   181.68905     0.00000     0.00000     0.00000
  external pressure =      187.58 kB  Pullay stress =        0.00 kB

Li at 20 GPa, as DFT relaxed it:
P63/mmc; a 2.577, b 2.577, c 8.068, α 90.0, β 90.0, γ 120.0
Li 2a 0.000 0.000 0.000
Li 2c 0.333 0.667 0.250
Li has 12 neighbours at 2.51–2.58 Å.

VASP's OSZICAR for Li at 20 GPa, and the stress from its OUTCAR, to which the script adds a correction for the finite basis (the Pulay stress):
       N       E                     dE             d eps       ncg     rms          rms(c)
DAV:   1    -0.146961021884E+02   -0.14696E+02   -0.39194E-01  3424   0.437E+00    0.133E+00
DAV:   2    -0.146947035987E+02    0.13986E-02   -0.78476E-03  4216   0.702E-01    0.626E-01
DAV:   3    -0.146916442240E+02    0.30594E-02   -0.70163E-04  3892   0.314E-01    0.249E-01
DAV:   4    -0.146906374882E+02    0.10067E-02   -0.76192E-05  4064   0.748E-02    0.967E-02
DAV:   5    -0.146904337904E+02    0.20370E-03   -0.22028E-05  3856   0.822E-02    0.285E-02
DAV:   6    -0.146903839958E+02    0.49795E-04   -0.25049E-06  4072   0.251E-02    0.652E-03
DAV:   7    -0.146903962034E+02   -0.12208E-04   -0.39344E-07  2168   0.854E-03    0.516E-04
DAV:   8    -0.146903996522E+02   -0.34489E-05   -0.90635E-08  2012   0.260E-03    0.728E-04
DAV:   9    -0.146903979286E+02    0.17236E-05   -0.23377E-08  1916   0.286E-03    0.510E-04
DAV:  10    -0.146903977999E+02    0.12865E-06   -0.61118E-09  1896   0.780E-04
   1 F= -.14690398E+02 E0= -.14687711E+02  d E =-.537382E-02
  in kB     204.79859   204.79859   200.73230     0.00000     0.00000    -0.00000
  external pressure =      203.44 kB  Pullay stress =        0.00 kB
